# A search under pressure: Y2Si3Se3F30

DFT here is VASP in r²SCAN+rVV10.

P1 at 5 GPa, as DFT relaxed it:
P1; a 6.650, b 7.323, c 9.516, α 85.9, β 87.8, γ 67.0
Y 0.380 0.150 0.959
Y 0.899 0.672 0.816
Si 0.915 0.006 0.097
Si 0.113 0.037 0.630
Si 0.423 0.543 0.694
Se 0.424 0.631 0.099
Se 0.059 0.341 0.337
Se 0.757 0.884 0.417
F 0.946 0.790 0.019
F 0.088 0.863 0.222
F 0.489 0.845 0.111
F 0.703 0.991 0.193
F 0.422 0.379 0.091
F 0.739 0.128 0.967
F 0.670 0.534 0.011
F 0.533 0.552 0.259
F 0.480 0.310 0.761
F 0.163 0.566 0.652
F 0.883 0.545 0.451
F 0.505 0.495 0.537
F 0.209 0.119 0.761
F 0.075 0.402 0.932
F 0.664 0.541 0.746
F 0.125 0.015 0.998
F 0.583 0.890 0.855
F 0.307 0.625 0.854
F 0.720 0.847 0.598
F 0.256 0.423 0.370
F 0.874 0.214 0.171
F 0.257 0.174 0.215
F 0.635 0.132 0.432
F 0.525 0.852 0.387
F 0.261 0.123 0.519
F 0.966 0.519 0.201
F 0.348 0.806 0.649
F 0.052 0.929 0.496
F 0.895 0.236 0.609
F 0.985 0.932 0.748
Y has 7 or 9 F at 2.12–2.54 Å; Si has 6 F at 1.59–1.81 Å; Se has 3 or 4 F at 1.68–1.88 Å.

VASP's OSZICAR for P1 at 5 GPa, and the stress from its OUTCAR, to which the script adds a correction for the finite basis (the Pulay stress):
       N       E                     dE             d eps       ncg     rms          rms(c)
DAV:   1    -0.306152766557E+03   -0.30615E+03   -0.57297E+00 13215   0.162E+01    0.409E+00
DAV:   2    -0.306038044151E+03    0.11472E+00   -0.56208E-01 13935   0.495E+00    0.303E+00
DAV:   3    -0.306027677414E+03    0.10367E-01   -0.87007E-02 13650   0.143E+00    0.154E+00
DAV:   4    -0.306026705688E+03    0.97173E-03   -0.15730E-02 14460   0.101E+00    0.524E-01
DAV:   5    -0.306025277692E+03    0.14280E-02   -0.33675E-03 14760   0.369E-01    0.123E-01
DAV:   6    -0.306025319923E+03   -0.42231E-04   -0.11999E-03 14145   0.189E-01    0.984E-02
DAV:   7    -0.306025274433E+03    0.45490E-04   -0.11013E-04 14610   0.115E-01    0.190E-02
DAV:   8    -0.306025272566E+03    0.18663E-05   -0.98171E-05 14040   0.557E-02
   1 F= -.30602527E+03 E0= -.30602527E+03  d E =-.367921E-42
  in kB      45.51904    45.84182    45.78567     0.07947     0.03519     0.02724
  external pressure =       45.72 kB  Pullay stress =        0.00 kB

S695 at 5 GPa, as DFT relaxed it:
P1; a 5.881, b 7.648, c 10.298, α 82.2, β 78.2, γ 78.8
Y 0.574 0.847 0.926
Y 0.942 0.467 0.062
Si 0.042 0.937 0.096
Si 0.761 0.377 0.379
Si 0.478 0.371 0.895
Se 0.178 0.470 0.600
Se 0.838 0.072 0.628
Se 0.525 0.896 0.313
F 0.129 0.117 0.596
F 0.154 0.580 0.450
F 0.561 0.952 0.712
F 0.203 0.393 0.857
F 0.505 0.323 0.475
F 0.635 0.596 0.376
F 0.917 0.571 0.683
F 0.011 0.429 0.279
F 0.177 0.932 0.935
F 0.915 0.928 0.255
F 0.595 0.340 0.738
F 0.076 0.711 0.108
F 0.250 0.869 0.386
F 0.591 0.909 0.463
F 0.954 0.866 0.582
F 0.439 0.120 0.285
F 0.332 0.620 0.631
F 0.885 0.021 0.791
F 0.612 0.651 0.099
F 0.882 0.160 0.396
F 0.671 0.357 0.239
F 0.856 0.398 0.518
F 0.477 0.149 0.930
F 0.022 0.160 0.086
F 0.913 0.682 0.895
F 0.469 0.597 0.864
F 0.316 0.920 0.131
F 0.776 0.962 0.053
F 0.342 0.400 0.053
F 0.743 0.348 0.937
Y has 9 F at 2.13–2.54 Å; Si has 6 F at 1.65–1.71 Å; Se has 3 or 4 F at 1.68–2.01 Å.

VASP's OSZICAR for S695 at 5 GPa, and the stress from its OUTCAR, to which the script adds a correction for the finite basis (the Pulay stress):
       N       E                     dE             d eps       ncg     rms          rms(c)
DAV:   1    -0.306424130382E+03   -0.30642E+03   -0.58012E+00  9450   0.169E+01    0.428E+00
DAV:   2    -0.306308692942E+03    0.11544E+00   -0.72798E-01 10170   0.597E+00    0.310E+00
DAV:   3    -0.306295919491E+03    0.12773E-01   -0.92103E-02 10230   0.160E+00    0.156E+00
DAV:   4    -0.306293184993E+03    0.27345E-02   -0.16015E-02 10545   0.103E+00    0.573E-01
DAV:   5    -0.306290801575E+03    0.23834E-02   -0.37730E-03 10755   0.491E-01    0.157E-01
DAV:   6    -0.306290732039E+03    0.69535E-04   -0.25339E-03 10725   0.280E-01    0.129E-01
DAV:   7    -0.306290509524E+03    0.22252E-03   -0.26175E-04 11115   0.208E-01    0.293E-02
DAV:   8    -0.306290511681E+03   -0.21570E-05   -0.31826E-04 10560   0.102E-01    0.311E-02
DAV:   9    -0.306290500239E+03    0.11442E-04   -0.27431E-05  6015   0.466E-02    0.182E-02
DAV:  10    -0.306290496754E+03    0.34854E-05   -0.13170E-05  5670   0.334E-02
   1 F= -.30629050E+03 E0= -.30629050E+03  d E =-.327514E-44
  in kB      45.77139    45.71531    45.73813     0.06565     0.01580    -0.12450
  external pressure =       45.74 kB  Pullay stress =        0.00 kB

S130 at 5 GPa, as DFT relaxed it:
P1; a 5.963, b 7.459, c 10.149, α 79.8, β 84.6, γ 82.2
Y 0.895 0.925 0.476
Y 0.535 0.328 0.354
Si 0.039 0.401 0.518
Si 0.389 0.863 0.303
Si 0.984 0.527 0.101
Se 0.408 0.628 0.718
Se 0.582 0.151 0.020
Se 0.074 0.055 0.793
F 0.749 0.297 0.919
F 0.192 0.625 0.115
F 0.209 0.184 0.883
F 0.986 0.868 0.699
F 0.070 0.322 0.095
F 0.115 0.879 0.275
F 0.138 0.389 0.356
F 0.298 0.870 0.467
F 0.809 0.045 0.103
F 0.978 0.396 0.679
F 0.557 0.419 0.721
F 0.653 0.004 0.899
F 0.663 0.844 0.341
F 0.046 0.168 0.542
F 0.534 0.695 0.840
F 0.229 0.524 0.852
F 0.033 0.629 0.488
F 0.465 0.872 0.140
F 0.118 0.878 0.921
F 0.594 0.100 0.521
F 0.851 0.623 0.978
F 0.332 0.006 0.712
F 0.562 0.349 0.128
F 0.808 0.544 0.225
F 0.413 0.633 0.330
F 0.652 0.721 0.608
F 0.318 0.382 0.547
F 0.768 0.426 0.480
F 0.851 0.166 0.318
F 0.381 0.096 0.282
Y has 9 F at 2.13–2.55 Å; Si has 4 or 6 F at 1.55–1.71 Å; Se has 4 F at 1.68–1.98 Å.

VASP's OSZICAR for S130 at 5 GPa, and the stress from its OUTCAR, to which the script adds a correction for the finite basis (the Pulay stress):
       N       E                     dE             d eps       ncg     rms          rms(c)
DAV:   1    -0.306304260933E+03   -0.30630E+03   -0.55778E+00  9690   0.168E+01    0.425E+00
DAV:   2    -0.306197379540E+03    0.10688E+00   -0.67841E-01 10200   0.572E+00    0.317E+00
DAV:   3    -0.306184999640E+03    0.12380E-01   -0.86609E-02 10245   0.149E+00    0.154E+00
DAV:   4    -0.306182279658E+03    0.27200E-02   -0.15536E-02 10620   0.102E+00    0.553E-01
DAV:   5    -0.306179980734E+03    0.22989E-02   -0.37174E-03 10935   0.480E-01    0.161E-01
DAV:   6    -0.306179940696E+03    0.40038E-04   -0.23523E-03 10500   0.268E-01    0.125E-01
DAV:   7    -0.306179757458E+03    0.18324E-03   -0.30010E-04 11190   0.198E-01    0.324E-02
DAV:   8    -0.306179770249E+03   -0.12790E-04   -0.27984E-04 10350   0.963E-02    0.275E-02
DAV:   9    -0.306179760101E+03    0.10148E-04   -0.14824E-05  5130   0.373E-02
   1 F= -.30617976E+03 E0= -.30617976E+03  d E =-.346415E-26
  in kB      46.21000    46.13569    45.88877    -0.02316    -0.01441     0.03294
  external pressure =       46.08 kB  Pullay stress =        0.00 kB

YSiF7 at 5 GPa, as DFT relaxed it:
P21/c; a 7.424, b 4.767, c 11.235, α 90.0, β 99.7, γ 90.0
Y 4e 0.188 0.768 0.833
Si 4e 0.713 0.749 0.903
F 4e 0.062 0.178 0.585
F 4e 0.707 0.575 0.032
F 4e 0.490 0.823 0.895
F 4e 0.669 0.455 0.820
F 4e 0.294 0.424 0.729
F 4e 0.965 0.663 0.687
F 4e 0.767 0.454 0.480
Y has 8 F at 2.18–2.34 Å; Si has 6 F at 1.67–1.69 Å.

VASP's OSZICAR for YSiF7 at 5 GPa, and the stress from its OUTCAR, to which the script adds a correction for the finite basis (the Pulay stress):
       N       E                     dE             d eps       ncg     rms          rms(c)
DAV:   1    -0.334595495141E+03   -0.33460E+03   -0.54431E+00  5880   0.152E+01    0.479E+00
DAV:   2    -0.334524485799E+03    0.71009E-01   -0.40617E-01  6405   0.367E+00    0.364E+00
DAV:   3    -0.334511984746E+03    0.12501E-01   -0.61527E-02  6480   0.119E+00    0.175E+00
DAV:   4    -0.334511043667E+03    0.94108E-03   -0.10753E-02  6630   0.724E-01    0.691E-01
DAV:   5    -0.334509909477E+03    0.11342E-02   -0.19531E-03  6765   0.207E-01    0.111E-01
DAV:   6    -0.334509923989E+03   -0.14512E-04   -0.45780E-04  6675   0.885E-02    0.772E-02
DAV:   7    -0.334509935726E+03   -0.11737E-04   -0.27575E-05  4860   0.323E-02    0.139E-02
DAV:   8    -0.334509933825E+03    0.19014E-05   -0.65088E-06  3240   0.162E-02
   1 F= -.33450993E+03 E0= -.33450993E+03  d E =-.504477E-19
  in kB      44.73102    45.00345    45.77807     0.00000     0.00000     0.00793
  external pressure =       45.17 kB  Pullay stress =        0.00 kB

SiF4 at 5 GPa, as DFT relaxed it:
C2/c; a 8.289, b 3.902, c 7.580, α 90.0, β 117.0, γ 90.0
Si 4e 0.000 0.243 0.750
F 8f 0.121 0.475 0.692
F 8f 0.879 0.010 0.571
Si has 4 F at 1.56 Å.

VASP's OSZICAR for SiF4 at 5 GPa, and the stress from its OUTCAR, to which the script adds a correction for the finite basis (the Pulay stress):
       N       E                     dE             d eps       ncg     rms          rms(c)
DAV:   1    -0.735208544427E+02   -0.73521E+02   -0.10590E+00 12219   0.127E+01    0.237E+00
DAV:   2    -0.734889236237E+02    0.31931E-01   -0.11259E-01 12224   0.366E+00    0.215E+00
DAV:   3    -0.734869217086E+02    0.20019E-02   -0.15155E-02 12113   0.890E-01    0.110E+00
DAV:   4    -0.734867547757E+02    0.16693E-03   -0.21324E-03 12600   0.640E-01    0.199E-01
DAV:   5    -0.734866822987E+02    0.72477E-04   -0.38678E-04 13336   0.173E-01    0.505E-02
DAV:   6    -0.734867048784E+02   -0.22580E-04   -0.38472E-05 11376   0.560E-02    0.431E-02
DAV:   7    -0.734867082891E+02   -0.34107E-05   -0.30878E-06  6584   0.307E-02    0.126E-02
DAV:   8    -0.734867095770E+02   -0.12879E-05   -0.46388E-06  6264   0.184E-02
   1 F= -.73486710E+02 E0= -.73486710E+02  d E =-.117623E-25
  in kB      45.90993    45.85737    46.09188    -0.00000     0.00000     0.08731
  external pressure =       45.95 kB  Pullay stress =        0.00 kB

SeF4 at 5 GPa, as DFT relaxed it:
P21/c; a 4.301, b 7.184, c 8.648, α 90.0, β 119.8, γ 90.0
Se 4e 0.581 0.833 0.676
F 4e 0.869 0.935 0.603
F 4e 0.057 0.342 0.613
F 4e 0.330 0.374 0.389
F 4e 0.383 0.684 0.779
Se has 4 F at 1.70–1.84 Å.

VASP's OSZICAR for SeF4 at 5 GPa, and the stress from its OUTCAR, to which the script adds a correction for the finite basis (the Pulay stress):
       N       E                     dE             d eps       ncg     rms          rms(c)
DAV:   1    -0.137771075065E+03   -0.13777E+03   -0.23535E+00  5200   0.155E+01    0.140E+00
DAV:   2    -0.137725044394E+03    0.46031E-01   -0.21971E-01  5448   0.392E+00    0.664E-01
DAV:   3    -0.137725890874E+03   -0.84648E-03   -0.31786E-02  5520   0.912E-01    0.384E-01
DAV:   4    -0.137726804742E+03   -0.91387E-03   -0.62738E-03  5664   0.794E-01    0.120E-01
DAV:   5    -0.137726644327E+03    0.16042E-03   -0.95540E-04  5824   0.305E-01    0.299E-02
DAV:   6    -0.137726681162E+03   -0.36835E-04   -0.15380E-04  5304   0.799E-02    0.183E-02
DAV:   7    -0.137726687287E+03   -0.61249E-05   -0.88959E-06  3160   0.375E-02    0.537E-03
DAV:   8    -0.137726688244E+03   -0.95706E-06   -0.48706E-06  2640   0.181E-02
   1 F= -.13772669E+03 E0= -.13772669E+03  d E =-.105499E-13
  in kB      46.17831    45.79411    45.49940     0.00000     0.00000     0.04683
  external pressure =       45.82 kB  Pullay stress =        0.00 kB
